# A search for the first reaction for F1-1: AlCrGaAgBr8O

Its self-consistent runs, the preliminary ones and those for corrections included. Energies and band edges depend on the cutoff and k-points, and different programs and functionals share no zero
| Program | Functional | Cutoff (eV) | Cell | Å³/atom | k-points | Energy (eV) | Pressure (GPa) | Largest force (eV/Å) |
| --- | --- | --- | --- | --- | --- | --- | --- | --- |
| VASP | r2scan+rvv10 (spin) | 500 | Al2Br6 | 28.460 | 10 | −101.70177 |  | 0.0433 |
| VASP | r2scan+rvv10 | 600 | Al2Br6 | 26.944 | 7 | −101.73501 | −0.002 | 0.0038 |
| VASP | r2scan+rvv10 | 600 | Al2Br6 | 26.944 | 33 | −101.73824 | 0.012 | 0.0031 |
| VASP | r2scan+rvv10 (spin) | 500 | Al4O6 | 8.514 | 13 | −95.09788 |  | 0.0294 |
| VASP | r2scan+rvv10 | 600 | Al4O6 | 8.441 | 10 | −95.10422 | 0.030 | 0.0027 |
| VASP | r2scan+rvv10 | 600 | Al4O6 | 8.441 | 32 | −95.10554 | 0.064 | 0.0028 |
| VASP | r2scan+rvv10 (spin) | 500 | Cr2Br6 | 28.369 | 5 | −119.93638 |  | 0.0331 |
| VASP | r2scan+rvv10 (spin) | 600 | Cr2Br6 | 26.500 | 4 | −120.01671 | −0.007 | 0.0011 |
| VASP | r2scan+rvv10 | 500 | Cr2Br6 | 26.500 | 5 | −114.64652 |  | 0.4905 |
| VASP | r2scan+rvv10 (spin) | 500 | Cr2Br6 | 26.500 | 5 | −119.98254 |  | 0.0041 |
| VASP | r2scan+rvv10 (spin) | 500 | Cr2Br6 | 26.500 | 5 | −119.95065 |  | 0.0166 |
| VASP | r2scan+rvv10 (spin) | 500 | Cr4Br12 | 26.500 | 4 | −239.95921 |  | 0.0073 |
| VASP | r2scan+rvv10 (spin) | 500 | Cr2Br6 | 26.500 | 8 | −119.98251 |  | 0.0044 |
| VASP | r2scan+rvv10 (spin) | 500 | Cr4Br12 | 26.500 | 4 | −239.89876 |  | 0.0161 |
| VASP | r2scan+rvv10 (spin) | 600 | Cr2Br6 | 26.500 | 19 | −120.01570 | 0.071 | 0.0031 |
| VASP | r2scan+rvv10 (spin) | 500 | Ga2Ag2Br8 | 34.100 | 6 | −173.09906 |  | 0.0090 |
| VASP | r2scan+rvv10 | 600 | Ga2Ag2Br8 | 32.304 | 4 | −173.15267 | −0.009 | 0.0014 |
| VASP | r2scan+rvv10 | 600 | Ga2Ag2Br8 | 32.304 | 12 | −173.19628 | −0.064 | 0.0127 |
| VASP | r2scan+rvv10 (spin) | 500 | Al4Br12 | 35.867 | 6 | −202.96089 |  | 0.0739 |
| VASP | r2scan+rvv10 | 600 | Al4Br12 | 32.164 | 5 | −203.10776 | 0.010 | 0.0068 |
| VASP | r2scan+rvv10 | 600 | Al4Br12 | 32.164 | 18 | −203.11099 | 0.019 | 0.0074 |
| VASP | r2scan+rvv10 | 600 | O1H2 | 650.000 | 1 | −15.06425 | −0.002 | 0.0013 |
| VASP | r2scan+rvv10 | 600 | O1H2 | 650.000 | 1 | −15.06426 | −0.002 | 0.0012 |
| VASP | r2scan+rvv10 (spin) | 500 | H24O12 | 7.553 | 6 | −189.25167 |  | 0.1471 |
| VASP | r2scan+rvv10 | 600 | H24O12 | 7.623 | 6 | −189.36404 | 0.038 | 0.0118 |
| VASP | r2scan+rvv10 | 600 | H24O12 | 7.623 | 16 | −189.36405 | −0.232 | 0.0119 |
| VASP | r2scan+rvv10 (spin) | 500 | H24O12 | 7.799 | 6 | −189.14530 |  | 0.1302 |
| VASP | r2scan+rvv10 | 600 | H24O12 | 7.701 | 6 | −189.29031 | 0.011 | 0.0062 |
| VASP | r2scan+rvv10 | 600 | H24O12 | 7.701 | 18 | −189.29003 | −0.193 | 0.0065 |
| VASP | r2scan+rvv10 (spin) | 500 | H8O4 | 6.227 | 12 | −63.04217 |  | 0.1829 |
| VASP | r2scan+rvv10 | 600 | H8O4 | 6.064 | 12 | −63.09340 | 0.126 | 0.0226 |
| VASP | r2scan+rvv10 | 600 | H8O4 | 6.064 | 40 | −63.09294 | −0.169 | 0.0225 |
| VASP | r2scan+rvv10 (spin) | 500 | Al2H24Br6O12 | 12.327 | 6 | −296.31760 |  | 0.1739 |
| VASP | r2scan+rvv10 | 600 | Al2H24Br6O12 | 11.649 | 4 | −296.48821 | 0.041 | 0.0348 |
| VASP | r2scan+rvv10 | 600 | Al2H24Br6O12 | 11.694 | 4 | −296.48874 | 0.015 | 0.0041 |
| VASP | r2scan+rvv10 | 600 | Al2H24Br6O12 | 11.694 | 12 | −296.49159 | −0.106 | 0.0039 |
| VASP | r2scan+rvv10 (spin) | 500 | Cr2Br6 | 31.342 | 5 | −119.78610 |  | 0.0491 |
| VASP | r2scan+rvv10 (spin) | 600 | Cr2Br6 | 26.516 | 4 | −120.01693 | −0.064 | 0.0119 |
| VASP | r2scan+rvv10 (spin) | 600 | Cr2Br6 | 26.514 | 4 | −120.01679 | 0.004 | 0.0026 |
| VASP | r2scan+rvv10 | 500 | Cr2Br6 | 26.514 | 5 | −114.64656 |  | 0.4921 |
| VASP | r2scan+rvv10 (spin) | 500 | Cr2Br6 | 26.514 | 5 | −119.98250 |  | 0.0037 |
| VASP | r2scan+rvv10 (spin) | 500 | Cr2Br6 | 26.514 | 5 | −119.95059 |  | 0.0203 |
| VASP | r2scan+rvv10 (spin) | 500 | Cr4Br12 | 26.514 | 4 | −239.95922 |  | 0.0054 |
| VASP | r2scan+rvv10 (spin) | 500 | Cr2Br6 | 26.514 | 8 | −119.98243 |  | 0.0060 |
| VASP | r2scan+rvv10 (spin) | 500 | Cr4Br12 | 26.514 | 4 | −239.89871 |  | 0.0188 |
| VASP | r2scan+rvv10 (spin) | 600 | Cr2Br6 | 26.514 | 19 | −120.01572 | 0.070 | 0.0009 |
| VASP | r2scan+rvv10 (spin) | 500 | Cr2Br6 | 31.342 | 14 | −119.78608 |  | 0.0490 |
| VASP | r2scan+rvv10 (spin) | 500 | Cr2Br6 | 31.342 | 14 | −119.75584 |  | 0.0468 |
| VASP | r2scan+rvv10 (spin) | 500 | Cr4Br12 | 31.342 | 8 | −239.57105 |  | 0.0500 |
| VASP | r2scan+rvv10 (spin) | 500 | Ga4Br12 | 35.573 | 6 | −215.09193 |  | 0.2479 |
| VASP | r2scan+rvv10 | 600 | Ga4Br12 | 31.828 | 4 | −215.28682 | −0.036 | 0.0111 |
| VASP | r2scan+rvv10 | 600 | Ga4Br12 | 31.828 | 18 | −215.28801 | −0.027 | 0.0148 |
| VASP | r2scan+rvv10 (spin) | 500 | Al2Ag2Br8 | 34.029 | 6 | −167.14679 |  | 0.0267 |
| VASP | r2scan+rvv10 | 600 | Al2Ag2Br8 | 32.136 | 4 | −167.20376 | −0.014 | 0.0099 |
| VASP | r2scan+rvv10 | 600 | Al2Ag2Br8 | 32.136 | 12 | −167.23980 | −0.055 | 0.0189 |
